# A search for the first reaction for S1: LuGa2W3

Its self-consistent runs, the preliminary ones and those for corrections included. Energies and band edges depend on the cutoff and k-points, and different programs and functionals share no zero
| Program | Functional | Cutoff (eV) | Cell | Å³/atom | k-points | Energy (eV) | Pressure (GPa) | Largest force (eV/Å) |
| --- | --- | --- | --- | --- | --- | --- | --- | --- |
| VASP | r2scan+rvv10 (spin) | 500 | Lu2Ga4 | 18.688 | 12 | −122.42933 |  | 0.1951 |
| VASP | r2scan+rvv10 | 600 | Lu2Ga4 | 18.732 | 20 | −122.44531 | −0.055 | 0.0190 |
| VASP | r2scan+rvv10 (spin) | 500 | Lu2Ga4 | 18.732 | 51 | −122.48053 |  | 0.0855 |
| VASP | r2scan+rvv10 | 500 | Lu2Ga4 | 18.732 | 51 | −122.48053 |  | 0.0854 |
| VASP | r2scan+rvv10 | 600 | Lu2Ga4 | 18.732 | 89 | −122.47660 | 0.104 | 0.0755 |
| VASP | r2scan+rvv10 (spin) | 500 | Ba4F10 | 16.908 | 8 | −188.24522 |  | 0.0803 |
| VASP | r2scan+rvv10 (spin) | 600 | Ba4F10 | 16.628 | 12 | −188.27630 | −0.019 | 0.0041 |
| VASP | r2scan+rvv10 | 500 | Ba4F10 | 16.628 | 17 | −187.78075 |  | 0.1498 |
| VASP | r2scan+rvv10 (spin) | 500 | Ba4F10 | 16.628 | 17 | −188.26389 |  | 0.0236 |
| VASP | r2scan+rvv10 (spin) | 500 | Ba4F10 | 16.628 | 17 | −187.78080 |  | 0.1493 |
| VASP | r2scan+rvv10 (spin) | 500 | Ba4F10 | 16.628 | 17 | −188.25909 |  | 0.0330 |
| VASP | r2scan+rvv10 (spin) | 500 | Ba4F10 | 16.628 | 17 | −188.25836 |  | 0.0349 |
| VASP | r2scan+rvv10 (spin) | 500 | Ba4F10 | 16.628 | 17 | −188.26387 |  | 0.0210 |
| VASP | r2scan+rvv10 (spin) | 500 | Ba8F20 | 16.628 | 12 | −376.52258 |  | 0.0342 |
| VASP | r2scan+rvv10 (spin) | 600 | Ba4F10 | 16.628 | 42 | −188.26667 | −0.035 | 0.0606 |
| VASP | r2scan+rvv10 (spin) | 500 | Ba1F2 | 19.762 | 10 | −45.63153 |  | 0.0000 |
| VASP | r2scan+rvv10 | 600 | Ba1F2 | 19.520 | 8 | −45.62520 | 0.014 | 0.0000 |
| VASP | r2scan+rvv10 | 600 | Ba1F2 | 19.520 | 20 | −45.62527 | −0.004 | 0.0000 |
| VASP | r2scan+rvv10 (spin) | 500 | Ba4F8 | 17.914 | 10 | −182.44329 |  | 0.0223 |
| VASP | r2scan+rvv10 | 600 | Ba4F8 | 17.558 | 8 | −182.44200 | 0.011 | 0.0232 |
| VASP | r2scan+rvv10 | 600 | Ba4F8 | 17.558 | 28 | −182.44258 | −0.007 | 0.0232 |
| VASP | r2scan+rvv10 (spin) | 500 | Ba2F4 | 17.015 | 10 | −90.81487 |  | 0.0000 |
| VASP | r2scan+rvv10 | 600 | Ba2F4 | 16.470 | 8 | −90.82953 | 0.026 | 0.0000 |
| VASP | r2scan+rvv10 | 600 | Ba2F4 | 16.470 | 24 | −90.82941 | −0.006 | 0.0000 |
| VASP | r2scan+rvv10 (spin) | 500 | Ba1Ga2 | 28.707 | 15 | −51.00411 |  | 0.0000 |
| VASP | r2scan+rvv10 | 600 | Ba1Ga2 | 28.272 | 15 | −51.02830 | 0.007 | 0.0000 |
| VASP | r2scan+rvv10 | 600 | Ba1Ga2 | 28.272 | 114 | −51.05437 | 0.222 | 0.0000 |
| VASP | r2scan+rvv10 (spin) | 500 | Ba1Ga4 | 22.231 | 12 | −73.85147 |  | 0.1850 |
| VASP | r2scan+rvv10 | 600 | Ba1Ga4 | 22.064 | 12 | −73.86915 | 0.071 | 0.0203 |
| VASP | r2scan+rvv10 | 600 | Ba1Ga4 | 22.064 | 48 | −73.90115 | −0.012 | 0.2615 |
| VASP | r2scan+rvv10 | 600 | Ba1Ga4 | 22.091 | 48 | −73.90846 | −0.129 | 0.0044 |
| VASP | r2scan+rvv10 (spin) | 500 | Lu6Ga10 | 19.454 | 8 | −344.51766 |  | 0.1886 |
| VASP | r2scan+rvv10 | 600 | Lu6Ga10 | 19.442 | 12 | −344.47642 | 0.078 | 0.0062 |
| VASP | r2scan+rvv10 (spin) | 500 | Lu6Ga10 | 19.442 | 24 | −344.46388 |  | 0.0957 |
| VASP | r2scan+rvv10 | 500 | Lu6Ga10 | 19.442 | 24 | −344.46387 |  | 0.0948 |
| VASP | r2scan+rvv10 | 600 | Lu6Ga10 | 19.442 | 32 | −344.46625 | 0.105 | 0.0633 |
| VASP | r2scan+rvv10 (spin) | 500 | Ba8Lu4F28 | 16.282 | 7 | −620.01353 |  | 0.1337 |
| VASP | r2scan+rvv10 | 600 | Ba8Lu4F28 | 16.122 | 4 | −619.92676 | −0.033 | 0.0155 |
| VASP | r2scan+rvv10 | 600 | Ba8Lu4F28 | 16.122 | 15 | −619.92738 | −0.086 | 0.0147 |
| VASP | r2scan+rvv10 (spin) | 500 | Ba10Ga12F4 | 29.162 | 3 | −453.07307 |  | 0.1202 |
| VASP | r2scan+rvv10 | 600 | Ba10Ga12F4 | 28.820 | 3 | −453.11900 | −0.012 | 0.0040 |
| VASP | r2scan+rvv10 | 600 | Ba10Ga12F4 | 28.820 | 7 | −453.10042 | −0.030 | 0.0048 |
| VASP | r2scan+rvv10 (spin) | 500 | O8 | 12.975 | 12 | −45.84282 |  | 0.6843 |
| VASP | r2scan+rvv10 (spin) | 600 | O8 | 16.454 | 12 | −46.56325 | 0.070 | 0.0352 |
| VASP | r2scan+rvv10 (spin) | 600 | O8 | 16.393 | 9 | −46.56359 | 0.007 | 0.0042 |
| VASP | r2scan+rvv10 | 500 | O8 | 16.393 | 9 | −40.87265 |  | 0.2181 |
| VASP | r2scan+rvv10 (spin) | 500 | O8 | 16.393 | 9 | −46.54343 |  | 0.1065 |
| VASP | r2scan+rvv10 (spin) | 500 | O8 | 16.393 | 9 | −46.54144 |  | 0.0978 |
| VASP | r2scan+rvv10 (spin) | 500 | O16 | 16.393 | 9 | −93.06973 |  | 0.0946 |
| VASP | r2scan+rvv10 (spin) | 500 | O16 | 16.393 | 10 | −93.08538 |  | 0.0902 |
| VASP | r2scan+rvv10 (spin) | 600 | O8 | 16.393 | 26 | −46.56325 | −0.108 | 0.0045 |
| VASP | r2scan+rvv10 (spin) | 500 | O8 | 12.975 | 24 | −45.84319 |  | 0.6848 |
| VASP | r2scan+rvv10 (spin) | 500 | O8 | 12.975 | 24 | −46.15198 |  | 0.6853 |
| VASP | r2scan+rvv10 (spin) | 500 | O16 | 12.975 | 22 | −92.15458 |  | 0.7489 |
| VASP | r2scan+rvv10 (spin) | 500 | Ti12O22 | 11.303 | 9 | −418.85094 |  | 0.6319 |
| VASP | r2scan+rvv10 (spin) | 600 | Ti12O22 | 11.242 | 9 | −419.09893 | 0.030 | 0.0300 |
| VASP | r2scan+rvv10 | 500 | Ti12O22 | 11.242 | 14 | −418.87487 |  | 0.2512 |
| VASP | r2scan+rvv10 (spin) | 500 | Ti12O22 | 11.242 | 14 | −418.98019 |  | 0.0710 |
| VASP | r2scan+rvv10 (spin) | 500 | Ti12O22 | 11.242 | 14 | −418.98106 |  | 0.0953 |
| VASP | r2scan+rvv10 (spin) | 500 | Ti12O22 | 11.242 | 14 | −418.98104 |  | 0.0884 |
| VASP | r2scan+rvv10 (spin) | 500 | Ti12O22 | 11.242 | 14 | −418.98105 |  | 0.0848 |
| VASP | r2scan+rvv10 (spin) | 500 | Ti12O22 | 11.242 | 14 | −418.98019 |  | 0.0706 |
| VASP | r2scan+rvv10 (spin) | 500 | Ti12O22 | 11.242 | 14 | −418.98018 |  | 0.0698 |
| VASP | r2scan+rvv10 (spin) | 500 | Ti12O22 | 11.242 | 14 | −418.98019 |  | 0.0740 |
| VASP | r2scan+rvv10 (spin) | 600 | Ti12O22 | 11.242 | 48 | −419.09691 | 0.034 | 0.0786 |
| VASP | r2scan+rvv10 (spin) | 500 | Ti4O8 | 10.222 | 16 | −146.40333 |  | 0.0331 |
| VASP | r2scan+rvv10 | 600 | Ti4O8 | 10.145 | 12 | −146.45188 | 0.024 | 0.0081 |
| VASP | r2scan+rvv10 | 600 | Ti4O8 | 10.145 | 39 | −146.45347 | 0.033 | 0.0082 |
| VASP | r2scan+rvv10 (spin) | 500 | Ti8O16 | 10.725 | 8 | −292.72989 |  | 0.1148 |
| VASP | r2scan+rvv10 | 600 | Ti8O16 | 10.644 | 8 | −292.81670 | 0.090 | 0.0225 |
| VASP | r2scan+rvv10 | 600 | Ti8O16 | 10.644 | 24 | −292.81963 | 0.083 | 0.0201 |
| VASP | r2scan+rvv10 (spin) | 500 | Ti2O4 | 11.356 | 12 | −73.16030 |  | 0.0010 |
| VASP | r2scan+rvv10 | 600 | Ti2O4 | 11.318 | 12 | −73.18080 | −0.010 | 0.0011 |
| VASP | r2scan+rvv10 | 600 | Ti2O4 | 11.318 | 38 | −73.18199 | 0.008 | 0.0019 |
| VASP | r2scan+rvv10 (spin) | 500 | Ti1Ga3 | 15.443 | 12 | −49.47224 |  | 0.0000 |
| VASP | r2scan+rvv10 | 600 | Ti1Ga3 | 15.310 | 21 | −49.55178 | −0.063 | 0.0000 |
| VASP | r2scan+rvv10 | 600 | Ti1Ga3 | 15.310 | 161 | −49.51480 | −0.048 | 0.0000 |
| VASP | r2scan+rvv10 (spin) | 500 | Ti4Ga8 | 15.439 | 6 | −153.38157 |  | 0.0503 |
| VASP | r2scan+rvv10 | 600 | Ti4Ga8 | 15.264 | 10 | −153.41168 | 0.138 | 0.0130 |
| VASP | r2scan+rvv10 (spin) | 500 | Ti4Ga8 | 15.264 | 21 | −153.39411 |  | 0.0676 |
| VASP | r2scan+rvv10 | 500 | Ti4Ga8 | 15.264 | 21 | −153.39410 |  | 0.0712 |
| VASP | r2scan+rvv10 | 600 | Ti4Ga8 | 15.264 | 35 | −153.47918 | 0.054 | 0.1127 |
| VASP | r2scan+rvv10 (spin) | 500 | Lu16O24 | 13.857 | 3 | −891.04934 |  | 0.0660 |
| VASP | r2scan+rvv10 | 600 | Lu16O24 | 13.928 | 3 | −891.07585 | −0.077 | 0.0140 |
| VASP | r2scan+rvv10 | 600 | Lu16O24 | 13.928 | 7 | −891.07744 | 4.434 | 0.0202 |
| VASP | r2scan+rvv10 | 600 | Lu16O24 | 13.924 | 7 | −891.07707 | 0.029 | 0.0020 |
| VASP | r2scan+rvv10 (spin) | 500 | Lu1Ga3 | 17.895 | 8 | −72.29747 |  | 0.0000 |
| VASP | r2scan+rvv10 | 600 | Lu1Ga3 | 17.903 | 10 | −72.23494 | 0.005 | 0.0000 |
| VASP | r2scan+rvv10 | 600 | Lu1Ga3 | 17.903 | 70 | −72.35551 | −0.109 | 0.0000 |
